# Phonons of F1-1 in DFT: BaSr2Br3Cl3

Calculated with VASP (r²SCAN+rVV10) and phonopy.

## The displacements

| Run | Atom | Displacement (Å) | Energy above the undisplaced cell (meV) | Restoring force over displacement (eV/Å²) | Electronic steps |
| --- | --- | --- | --- | --- | --- |
| 1 | Cl 1 | 0.0113 0.0165 −0.0000 | 0.70 | 3.773 | 11 |
| 2 | Cl 1 | −0.0035 −0.0079 0.0180 | 0.79 | 3.620 | 12 |
| 3 | Cl 1 | 0.0150 −0.0132 −0.0000 | 0.72 | 3.755 | 11 |
| 4 | Cl 3 | 0.0113 0.0165 −0.0000 | 0.81 | 4.150 | 12 |
| 5 | Cl 3 | −0.0035 −0.0079 0.0180 | 0.82 | 3.758 | 12 |
| 6 | Cl 3 | 0.0150 −0.0132 −0.0000 | 0.73 | 4.064 | 11 |
| 7 | Cl 5 | 0.0113 0.0165 −0.0000 | 0.76 | 3.612 | 12 |
| 8 | Cl 5 | −0.0035 −0.0079 0.0180 | 0.70 | 3.759 | 11 |
| 9 | Cl 5 | 0.0150 −0.0132 −0.0000 | 0.81 | 3.923 | 11 |
| 10 | Cl 7 | 0.0113 0.0165 −0.0000 | 0.89 | 4.067 | 12 |
| 11 | Cl 7 | −0.0035 −0.0079 0.0180 | 0.73 | 3.868 | 9 |
| 12 | Cl 7 | 0.0150 −0.0132 −0.0000 | 0.76 | 3.896 | 11 |
| 13 | Cl 17 | 0.0113 0.0165 −0.0000 | 0.72 | 4.000 | 12 |
| 14 | Cl 17 | −0.0035 −0.0079 0.0180 | 0.73 | 3.578 | 9 |
| 15 | Cl 17 | 0.0150 −0.0132 −0.0000 | 0.72 | 3.606 | 11 |
| 16 | Cl 19 | 0.0113 0.0165 −0.0000 | 0.81 | 4.114 | 12 |
| 17 | Cl 19 | −0.0035 −0.0079 0.0180 | 0.85 | 3.832 | 12 |
| 18 | Cl 19 | 0.0150 −0.0132 −0.0000 | 0.70 | 4.056 | 12 |
| 19 | Br 25 | 0.0113 0.0165 −0.0000 | 0.50 | 2.597 | 12 |
| 20 | Br 25 | −0.0035 −0.0079 0.0180 | 0.43 | 2.431 | 12 |
| 21 | Br 25 | 0.0150 −0.0132 −0.0000 | 0.50 | 2.570 | 10 |
| 22 | Br 27 | 0.0113 0.0165 −0.0000 | 0.43 | 2.342 | 11 |
| 23 | Br 27 | −0.0035 −0.0079 0.0180 | 0.50 | 2.766 | 12 |
| 24 | Br 27 | 0.0150 −0.0132 −0.0000 | 0.57 | 2.837 | 12 |
| 25 | Br 29 | 0.0113 0.0165 −0.0000 | 0.60 | 2.439 | 12 |
| 26 | Br 29 | −0.0035 −0.0079 0.0180 | 0.53 | 2.379 | 11 |
| 27 | Br 29 | 0.0150 −0.0132 −0.0000 | 0.37 | 2.860 | 11 |
| 28 | Br 31 | 0.0113 0.0165 −0.0000 | 0.71 | 2.850 | 12 |
| 29 | Br 31 | −0.0035 −0.0079 0.0180 | 0.44 | 2.585 | 11 |
| 30 | Br 31 | 0.0150 −0.0132 −0.0000 | 0.45 | 2.188 | 11 |
| 31 | Br 41 | 0.0113 0.0165 −0.0000 | 0.50 | 2.812 | 11 |
| 32 | Br 41 | −0.0035 −0.0079 0.0180 | 0.41 | 2.245 | 12 |
| 33 | Br 41 | 0.0150 −0.0132 −0.0000 | 0.52 | 2.598 | 12 |
| 34 | Br 43 | 0.0113 0.0165 −0.0000 | 0.41 | 2.288 | 12 |
| 35 | Br 43 | −0.0035 −0.0079 0.0180 | 0.49 | 2.746 | 10 |
| 36 | Br 43 | 0.0150 −0.0132 −0.0000 | 0.61 | 2.963 | 11 |
| 37 | Sr 49 | 0.0113 0.0165 −0.0000 | 0.57 | 2.837 | 12 |
| 38 | Sr 49 | −0.0035 −0.0079 0.0180 | 0.60 | 3.557 | 12 |
| 39 | Sr 49 | 0.0150 −0.0132 −0.0000 | 0.99 | 4.368 | 12 |
| 40 | Sr 51 | 0.0113 0.0165 −0.0000 | 0.57 | 2.969 | 12 |
| 41 | Sr 51 | −0.0035 −0.0079 0.0180 | 0.83 | 3.556 | 12 |
| 42 | Sr 51 | 0.0150 −0.0132 −0.0000 | 0.75 | 4.309 | 12 |
| 43 | Sr 53 | 0.0113 0.0165 −0.0000 | 0.80 | 4.510 | 12 |
| 44 | Sr 53 | −0.0035 −0.0079 0.0180 | 0.82 | 3.584 | 12 |
| 45 | Sr 53 | 0.0150 −0.0132 −0.0000 | 0.48 | 3.199 | 12 |
| 46 | Sr 61 | 0.0113 0.0165 −0.0000 | 0.61 | 2.815 | 12 |
| 47 | Sr 61 | −0.0035 −0.0079 0.0180 | 0.68 | 3.544 | 12 |
| 48 | Sr 61 | 0.0150 −0.0132 −0.0000 | 0.82 | 4.180 | 12 |
| 49 | Ba 65 | 0.0113 0.0165 −0.0000 | 1.24 | 5.560 | 12 |
| 50 | Ba 65 | −0.0035 −0.0079 0.0180 | 0.81 | 4.793 | 12 |
| 51 | Ba 65 | 0.0150 −0.0132 −0.0000 | 1.18 | 4.436 | 12 |
| 52 | Ba 69 | 0.0113 0.0165 −0.0000 | 1.19 | 5.361 | 12 |
| 53 | Ba 69 | −0.0035 −0.0079 0.0180 | 0.79 | 4.711 | 12 |
| 54 | Ba 69 | 0.0150 −0.0132 −0.0000 | 1.20 | 4.474 | 12 |
| 55 | Cl 1 | −0.0113 −0.0165 0.0000 | 0.79 | 3.686 | 12 |
| 56 | Cl 1 | 0.0035 0.0079 −0.0180 | 0.67 | 3.685 | 9 |
| 57 | Cl 1 | −0.0150 0.0132 0.0000 | 0.76 | 3.677 | 12 |
| 58 | Cl 3 | −0.0113 −0.0165 0.0000 | 0.81 | 4.001 | 12 |
| 59 | Cl 3 | 0.0035 0.0079 −0.0180 | 0.69 | 3.796 | 13 |
| 60 | Cl 3 | −0.0150 0.0132 0.0000 | 0.87 | 3.924 | 12 |
| 61 | Cl 5 | −0.0113 −0.0165 0.0000 | 0.71 | 3.742 | 9 |
| 62 | Cl 5 | 0.0035 0.0079 −0.0180 | 0.79 | 3.724 | 12 |
| 63 | Cl 5 | −0.0150 0.0132 0.0000 | 0.76 | 3.946 | 12 |
| 64 | Cl 7 | −0.0113 −0.0165 0.0000 | 0.73 | 4.116 | 12 |
| 65 | Cl 7 | 0.0035 0.0079 −0.0180 | 0.81 | 3.866 | 12 |
| 66 | Cl 7 | −0.0150 0.0132 0.0000 | 0.78 | 3.829 | 10 |
| 67 | Cl 17 | −0.0113 −0.0165 0.0000 | 0.87 | 3.957 | 11 |
| 68 | Cl 17 | 0.0035 0.0079 −0.0180 | 0.69 | 3.544 | 12 |
| 69 | Cl 17 | −0.0150 0.0132 0.0000 | 0.72 | 3.656 | 12 |
| 70 | Cl 19 | −0.0113 −0.0165 0.0000 | 0.81 | 3.956 | 12 |
| 71 | Cl 19 | 0.0035 0.0079 −0.0180 | 0.69 | 3.884 | 12 |
| 72 | Cl 19 | −0.0150 0.0132 0.0000 | 0.88 | 3.853 | 12 |
| 73 | Br 25 | −0.0113 −0.0165 0.0000 | 0.56 | 2.693 | 11 |
| 74 | Br 25 | 0.0035 0.0079 −0.0180 | 0.56 | 2.498 | 12 |
| 75 | Br 25 | −0.0150 0.0132 0.0000 | 0.52 | 2.546 | 11 |
| 76 | Br 27 | −0.0113 −0.0165 0.0000 | 0.50 | 2.325 | 12 |
| 77 | Br 27 | 0.0035 0.0079 −0.0180 | 0.61 | 2.770 | 11 |
| 78 | Br 27 | −0.0150 0.0132 0.0000 | 0.55 | 2.799 | 11 |
| 79 | Br 29 | −0.0113 −0.0165 0.0000 | 0.38 | 2.450 | 11 |
| 80 | Br 29 | 0.0035 0.0079 −0.0180 | 0.42 | 2.395 | 12 |
| 81 | Br 29 | −0.0150 0.0132 0.0000 | 0.77 | 2.856 | 12 |
| 82 | Br 31 | −0.0113 −0.0165 0.0000 | 0.41 | 2.751 | 11 |
| 83 | Br 31 | 0.0035 0.0079 −0.0180 | 0.60 | 2.640 | 12 |
| 84 | Br 31 | −0.0150 0.0132 0.0000 | 0.43 | 2.236 | 12 |
| 85 | Br 41 | −0.0113 −0.0165 0.0000 | 0.63 | 2.863 | 12 |
| 86 | Br 41 | 0.0035 0.0079 −0.0180 | 0.49 | 2.300 | 12 |
| 87 | Br 41 | −0.0150 0.0132 0.0000 | 0.52 | 2.657 | 12 |
| 88 | Br 43 | −0.0113 −0.0165 0.0000 | 0.51 | 2.273 | 11 |
| 89 | Br 43 | 0.0035 0.0079 −0.0180 | 0.57 | 2.605 | 12 |
| 90 | Br 43 | −0.0150 0.0132 0.0000 | 0.57 | 2.953 | 12 |
| 91 | Sr 49 | −0.0113 −0.0165 0.0000 | 0.57 | 2.846 | 12 |
| 92 | Sr 49 | 0.0035 0.0079 −0.0180 | 0.83 | 3.602 | 12 |
| 93 | Sr 49 | −0.0150 0.0132 0.0000 | 0.74 | 4.267 | 12 |
| 94 | Sr 51 | −0.0113 −0.0165 0.0000 | 0.61 | 2.906 | 12 |
| 95 | Sr 51 | 0.0035 0.0079 −0.0180 | 0.58 | 3.513 | 12 |
| 96 | Sr 51 | −0.0150 0.0132 0.0000 | 0.99 | 4.414 | 12 |
| 97 | Sr 53 | −0.0113 −0.0165 0.0000 | 0.99 | 4.443 | 12 |
| 98 | Sr 53 | 0.0035 0.0079 −0.0180 | 0.62 | 3.627 | 12 |
| 99 | Sr 53 | −0.0150 0.0132 0.0000 | 0.79 | 3.140 | 12 |
| 100 | Sr 61 | −0.0113 −0.0165 0.0000 | 0.53 | 2.884 | 12 |
| 101 | Sr 61 | 0.0035 0.0079 −0.0180 | 0.75 | 3.605 | 11 |
| 102 | Sr 61 | −0.0150 0.0132 0.0000 | 0.82 | 4.089 | 12 |
| 103 | Ba 65 | −0.0113 −0.0165 0.0000 | 0.98 | 5.564 | 12 |
| 104 | Ba 65 | 0.0035 0.0079 −0.0180 | 1.13 | 4.913 | 12 |
| 105 | Ba 65 | −0.0150 0.0132 0.0000 | 0.61 | 4.510 | 11 |
| 106 | Ba 69 | −0.0113 −0.0165 0.0000 | 0.97 | 5.403 | 12 |
| 107 | Ba 69 | 0.0035 0.0079 −0.0180 | 1.10 | 4.747 | 11 |
| 108 | Ba 69 | −0.0150 0.0132 0.0000 | 0.59 | 4.473 | 12 |

## The run that the report quotes

```
DAV:   6    -0.117999143776E+04    0.91456E-04   -0.85054E-04  1024   0.666E-02    0.252E-01
DAV:   7    -0.117999118978E+04    0.24798E-03   -0.17953E-03  1016   0.673E-02    0.361E-01
DAV:   8    -0.117999117998E+04    0.98020E-05   -0.42387E-04   984   0.393E-02    0.158E-01
DAV:   9    -0.117999116148E+04    0.18501E-04   -0.52742E-05   936   0.174E-02    0.917E-02
DAV:  10    -0.117999114166E+04    0.19813E-04   -0.33843E-05   800   0.119E-02    0.637E-02
DAV:  11    -0.117999113865E+04    0.30106E-05   -0.40071E-05   952   0.141E-02    0.396E-02
DAV:  12    -0.117999113818E+04    0.47412E-06   -0.60139E-06   664   0.682E-03
   1 F= -.11799911E+04 E0= -.11799911E+04  d E =-.185198E-21
```

```
  FREE ENERGIE OF THE ION-ELECTRON SYSTEM (eV)
  ---------------------------------------------------
  free  energy   TOTEN  =     -1179.99113818 eV

  energy  without entropy=    -1179.99113818  energy(sigma->0) =    -1179.99113818
 POSITION                                       TOTAL-FORCE (eV/Angst)
 -----------------------------------------------------------------------------------
      4.26056      4.28700      3.55585        -0.009014     -0.006941     -0.014355
      6.53575     -5.79191      3.54424         0.003562      0.000944     -0.002322
      1.54178      0.30730      0.63431        -0.006692     -0.029813     -0.009218
     10.73991      0.30731      0.62268         0.003665     -0.001487     -0.003763
      9.92296     -2.02520      3.03016        -0.002916     -0.000321      0.002625
      0.72483     -2.02521      3.04180        -0.000700      0.002914      0.001674
      5.09301      4.25251      0.17284        -0.022159     -0.014047      0.007846
      7.36820     -5.82640      0.16123        -0.000687     -0.004181      0.000348
     11.15054     -9.10056     10.82244         0.003635     -0.014011      0.008224
      8.87535      0.97834     10.83405         0.002412      0.004493     -0.000039
      6.32059     -2.82286      7.96511         0.002227      0.000375     -0.002896
     15.51872     -2.82285      7.95348         0.002374      0.000759     -0.000586
     14.70177     -5.15536     10.36096        -0.001071      0.004342      0.005104
      5.50364     -5.15537     10.37259        -0.004210      0.001412      0.003885
     11.98299     -9.13506      7.43942        -0.002966     -0.001780     -0.000627
      9.70780      0.94385      7.45103        -0.003096     -0.000722      0.002441
      8.85886     -7.53823      7.29747         0.002334      0.003068     -0.000112
      6.58368      2.54068      7.30908         0.002576      0.003791      0.000824
      3.87932     -1.29589      4.27807         0.003230     -0.001733     -0.005338
     13.07745     -1.29588      4.26644         0.004198     -0.001292     -0.003759
     12.36423     -3.55216      6.71720        -0.004574      0.002454      0.005351
      3.16610     -3.55217      6.72884        -0.004827      0.002396      0.004280
      7.38469      2.69017      3.69780        -0.001466     -0.004608      0.000065
      9.65987     -7.38874      3.68619        -0.001141     -0.004293     -0.001847
      5.01307      0.92307      1.60777        -0.001348     -0.002728      0.004350
     14.21121      0.92308      1.59614         0.002369      0.001421      0.004092
     12.25563     -4.71299      3.23429        -0.000013     -0.004558      0.002271
      9.98044      5.36591      3.24590         0.001616      0.002057      0.004358
     10.69213     -6.90658      0.32318        -0.004390     -0.013587     -0.007994
      8.41694      3.17233      0.33479         0.006496     -0.010405     -0.006381
     15.71592     -2.57421      2.01795        -0.003663     -0.001063      0.001999
      6.51778     -2.57422      2.02959        -0.005908     -0.005060      0.001252
      0.52764     -2.27385      8.97732         0.002759      0.001941     -0.001172
      9.72577     -2.27384      8.96569         0.005646      0.005268     -0.001257
      5.55142      2.05852     10.67209        -0.002182      0.012848      0.006316
      7.82661     -8.02039     10.66048        -0.006335      0.009173      0.006283
      3.98792     -0.13506      7.76099        -0.000651     -0.001235     -0.006274
      6.26311    -10.21397      7.74938        -0.000773     -0.001546     -0.003888
     11.23048     -5.77113      9.38750        -0.001275      0.000916     -0.005001
      2.03235     -5.77114      9.39914        -0.002947     -0.000090     -0.002877
      7.35727     -0.64501      5.28010         0.001838      0.002628      0.003577
      9.63246    -10.72392      5.26849         0.002853      0.003600      0.003452
     14.69062     -6.30238      6.93452         0.000769      0.001869      0.004416
      5.49248     -6.30239      6.94615         0.000890      0.002106      0.003674
      1.55294      1.45432      4.06076        -0.005319     -0.008664      0.001170
     10.75107      1.45434      4.04912        -0.000764     -0.001991     -0.003515
      8.88628     -4.20305      5.71518        -0.002227     -0.003003     -0.003654
      6.61109      5.87586      5.72679        -0.001075     -0.001978     -0.002109
      3.73268     -2.95039      9.55843        -0.005275      0.009441      0.009472
     12.93081     -2.95038      9.54680        -0.008287      0.002009      0.004413
     14.91527     -3.43408      5.12207         0.006102     -0.007236     -0.011787
      5.71714     -3.43409      5.13371         0.006133     -0.003101     -0.006090
      6.83493      5.25934      2.33295         0.001144     -0.005577     -0.005813
      9.11012     -4.81957      2.32134         0.010459      0.002125     -0.000859
      1.32828     -1.41398      5.87320        -0.005593      0.000580      0.008029
     10.52642     -1.41396      5.86157        -0.005395      0.002518      0.006055
     12.51088     -1.89766      1.43685         0.007772     -0.008549     -0.008026
      3.31274     -1.89768      1.44848         0.009551     -0.010058     -0.005199
      9.40862    -10.10740      8.66232        -0.006100      0.006064      0.003935
      7.13343     -0.02849      8.67393        -0.010585      0.000648      0.003252
      8.17749      0.22524      2.20100        -0.000092     -0.000658      0.001932
     10.45268     -9.85367      2.18939        -0.012827     -0.008900      0.005353
      8.06606     -5.07330      8.79428         0.001730      0.001262     -0.001389
      5.79087      5.00561      8.80589         0.000091     -0.001605     -0.009876
      2.40788      3.17924      1.31530         0.046160      0.094325      0.007190
     11.61734      3.19573      1.30367        -0.017961      0.001945      0.007616
     13.82435     -8.04378      9.67997         0.013179     -0.010160     -0.002038
      4.62622     -8.04379      9.69160         0.017402     -0.002493     -0.007839
      4.78236      1.58545      4.98367        -0.014090      0.009630      0.007109
      7.05755     -8.49346      4.97206        -0.018038      0.003733      0.007532
     11.46119     -6.43351      6.01160         0.016922     -0.000854     -0.005481
      9.18600      3.64540      6.02321         0.016537     -0.004722     -0.008381
 -----------------------------------------------------------------------------------
    total drift:                               -0.000278     -0.000277      0.000024
```

## Frequencies at the wave vectors that the supercell holds, in THz

(0.500, 0.500, 0.000): 1.15 1.19 1.30 1.32 1.59 1.61 1.62 1.75 1.77 1.79 1.82 1.83 1.89 1.90 1.93 1.98 2.02 2.03 2.08 2.17 2.18 2.19 2.23 2.25 2.29 2.31 2.33 2.37 2.39 2.41 2.44 2.45 2.49 2.51 2.53 2.57 2.58 2.60 2.62 2.64 2.66 2.68 2.74 2.77 2.78 2.79 2.81 2.86 2.87 2.90 2.92 2.96 2.99 2.99 3.06 3.08 3.10 3.14 3.19 3.20 3.28 3.30 3.45 3.45 3.52 3.53 3.67 3.67 3.80 3.84 3.88 3.92 4.62 4.62 4.72 4.76 4.76 4.77 4.92 4.97 5.02 5.05 5.06 5.19 5.32 5.38 5.38 5.39 5.50 5.50 5.54 5.60 5.62 5.68 5.79 5.81 5.84 5.89 5.91 5.92 5.98 6.04 6.07 6.12 6.14 6.21 6.31 6.33

Further known sources of error: the phonons' missing dipole–dipole term.
